# HSE06 under pressure for S3: Sr5Ge2Cl2

Its self-consistent runs, the preliminary ones and those for corrections included. Energies and band edges depend on the cutoff and k-points, and different programs and functionals share no zero. A gap that is reported also takes in k-points off these meshes
| Program | Functional | Cutoff (eV) | Cell | Å³/atom | k-points | Energy (eV) | Band edges on its mesh (eV) | Pressure (GPa) | Largest force (eV/Å) |
| --- | --- | --- | --- | --- | --- | --- | --- | --- | --- |
| Our DFT code | r2scan+rvv10 | 500 | Sr20Ge8Cl8 | 30.954 | 17 | −114198.85968 | 7.7741 8.1786 | −0.015 | 0.0015 |
| Our DFT code | r2scan+rvv10 | 500 | Sr20Ge8Cl8 | 31.265 | 17 | −114198.84565 | 7.6794 8.0412 | −0.290 | 0.0010 |
| Our DFT code | r2scan+rvv10 | 500 | Sr20Ge8Cl8 | 31.265 | 17 | −114198.83265 | 7.6598 8.0685 | −0.381 | 0.0016 |
| Our DFT code | r2scan+rvv10 | 500 | Sr20Ge8Cl8 | 31.265 | 17 | −114198.83139 | 7.6954 8.0728 | −0.401 | 0.0004 |
| Our DFT code | r2scan+rvv10 | 500 | Sr20Ge8Cl8 | 30.954 | 17 | −114198.84768 | 7.7720 8.1780 | −0.012 | 0.0004 |
| Our DFT code | r2scan+rvv10 | 500 | Sr20Ge8Cl8 | 30.341 | 17 | −114198.81480 | 7.9644 8.4306 | 0.661 | 0.0009 |
| Our DFT code | r2scan+rvv10 | 500 | Sr20Ge8Cl8 | 31.580 | 17 | −114198.81424 | 7.5867 7.9294 | −0.638 | 0.0016 |
| Our DFT code | hse06 | 500 | Sr20Ge8Cl8 | 30.954 | 3 | −113987.65029 | 7.6757 8.2198 |  |  |
| Our DFT code | r2scan+rvv10 | 500 | Sr20Ge8Cl8 | 30.341 | 10 | −114198.81398 | 7.9645 8.4306 |  |  |
| Our DFT code | r2scan+rvv10 | 500 | Sr20Ge8Cl8 | 30.954 | 10 | −114198.85876 | 7.7742 8.1786 |  |  |
| Our DFT code | r2scan+rvv10 | 500 | Sr20Ge8Cl8 | 31.580 | 10 | −114198.81316 | 7.5868 7.9294 |  |  |
| Our DFT code | hse06 | 500 | Sr20Ge8Cl8 | 30.341 | 3 | −113987.50501 | 7.8761 8.4915 |  |  |
| Our DFT code | hse06 | 500 | Sr20Ge8Cl8 | 30.954 | 3 | −113987.65895 | 7.6890 8.2324 |  |  |
| Our DFT code | hse06 | 500 | Sr20Ge8Cl8 | 31.580 | 3 | −113987.72337 | 7.5045 7.9765 |  |  |
